# A comparison of methods: Na3Li3In3Ga3Cu4C4 (part 2 of 2)

The nominal charges in Na3Li3In3Ga3Cu4C4 are Na +1, Li +1, In +1, Ga +1, Cu +1 and C -4.

VASP's OUTCAR for NaIn, relaxed in r2SCAN+rVV10
  FREE ENERGIE OF THE ION-ELECTRON SYSTEM (eV)
  ---------------------------------------------------
  free  energy   TOTEN  =       -52.04181346 eV
  energy  without entropy=      -52.03725606  energy(sigma->0) =      -52.03953476
  in kB      -0.44620    -0.44620    -0.44620     0.00000     0.00000     0.00000
  external pressure =       -0.45 kB  Pullay stress =        0.00 kB
 VOLUME and BASIS-vectors are now :
 -----------------------------------------------------------------------------
  energy-cutoff  :      600.00
  volume of cell :       96.28
      direct lattice vectors                 reciprocal lattice vectors
    -0.000000000  3.637737748  3.637737748    -0.137448061  0.137448061  0.137448061
     3.637737748 -0.000000000  3.637737748     0.137448061 -0.137448061  0.137448061
     3.637737748  3.637737748 -0.000000000     0.137448061  0.137448061 -0.137448061
  length of vectors
     5.144538059  5.144538059  5.144538059     0.238067025  0.238067025  0.238067025

VASP's OUTCAR for GaCu3, relaxed in r2SCAN+D3(BJ)
  FREE ENERGIE OF THE ION-ELECTRON SYSTEM (eV)
  ---------------------------------------------------
  free  energy   TOTEN  =       -90.94932633 eV
  energy  without entropy=      -90.93216763  energy(sigma->0) =      -90.94074698
 Edisp (eV)   -2.09266
  in kB     -18.77894   -11.13309   -22.73422     0.00000     0.00000     0.00000
  external pressure =      -17.55 kB  Pullay stress =        0.00 kB
 VOLUME and BASIS-vectors are now :
 -----------------------------------------------------------------------------
  energy-cutoff  :      600.00
  volume of cell :       94.86
      direct lattice vectors                 reciprocal lattice vectors
    -4.164238163  0.000000000  0.000000000    -0.240139963 -0.000000000 -0.000000000
     0.000000000  0.000000000 -4.480491977    -0.000000000 -0.000000000 -0.223189776
     0.000000000 -5.084234862  0.000000000    -0.000000000 -0.196686429 -0.000000000
  length of vectors
     4.164238163  4.480491977  5.084234862     0.240139963  0.223189776  0.196686429

VASP's OUTCAR for GaCu3, relaxed in r2SCAN+D4
  FREE ENERGIE OF THE ION-ELECTRON SYSTEM (eV)
  ---------------------------------------------------
  free  energy   TOTEN  =       -90.48288466 eV
  energy  without entropy=      -90.46554566  energy(sigma->0) =      -90.47421516
  Edisp (eV):   -1.61452
  in kB     -17.91979   -10.35517   -21.81458     0.00000     0.00000     0.00000
  external pressure =      -16.70 kB  Pullay stress =        0.00 kB
 VOLUME and BASIS-vectors are now :
 -----------------------------------------------------------------------------
  energy-cutoff  :      600.00
  volume of cell :       95.60
      direct lattice vectors                 reciprocal lattice vectors
    -4.173823442  0.000000000  0.000000000    -0.239588477 -0.000000000 -0.000000000
     0.000000000  0.000000000 -4.494414918    -0.000000000 -0.000000000 -0.222498372
     0.000000000 -5.096289295  0.000000000    -0.000000000 -0.196221200 -0.000000000
  length of vectors
     4.173823442  4.494414918  5.096289295     0.239588477  0.222498372  0.196221200

VASP's OUTCAR for GaCu3, relaxed in r2SCAN+rVV10
  FREE ENERGIE OF THE ION-ELECTRON SYSTEM (eV)
  ---------------------------------------------------
  free  energy   TOTEN  =       -86.16285792 eV
  energy  without entropy=      -86.15130656  energy(sigma->0) =      -86.15708224
  in kB     -19.13733    -6.93971   -22.64332     0.00000     0.00000     0.00000
  external pressure =      -16.24 kB  Pullay stress =        0.00 kB
 VOLUME and BASIS-vectors are now :
 -----------------------------------------------------------------------------
  energy-cutoff  :      600.00
  volume of cell :       95.88
      direct lattice vectors                 reciprocal lattice vectors
    -4.171443303  0.000000000  0.000000000    -0.239725181 -0.000000000 -0.000000000
     0.000000000  0.000000000 -4.514424150    -0.000000000 -0.000000000 -0.221512194
     0.000000000 -5.091667412  0.000000000    -0.000000000 -0.196399317 -0.000000000
  length of vectors
     4.171443303  4.514424150  5.091667412     0.239725181  0.221512194  0.196399317

VASP's OUTCAR for Li4Ga3Cu, relaxed in r2SCAN+D3(BJ)
  FREE ENERGIE OF THE ION-ELECTRON SYSTEM (eV)
  ---------------------------------------------------
  free  energy   TOTEN  =       -65.79899486 eV
  energy  without entropy=      -65.78982399  energy(sigma->0) =      -65.79440942
 Edisp (eV)   -1.28225
  in kB      -5.77482    -5.77482    -5.17831     0.00000     0.00000     0.00000
  external pressure =       -5.58 kB  Pullay stress =        0.00 kB
 VOLUME and BASIS-vectors are now :
 -----------------------------------------------------------------------------
  energy-cutoff  :      600.00
  volume of cell :      107.60
      direct lattice vectors                 reciprocal lattice vectors
     4.219281734  0.000000000  0.000000000     0.237007164  0.000000000  0.000000000
     0.000000000  4.219281734  0.000000000     0.000000000  0.237007164  0.000000000
     0.000000000  0.000000000  6.044000784     0.000000000  0.000000000  0.165453321
  length of vectors
     4.219281734  4.219281734  6.044000784     0.237007164  0.237007164  0.165453321

VASP's OUTCAR for Li4Ga3Cu, relaxed in r2SCAN+D4
  FREE ENERGIE OF THE ION-ELECTRON SYSTEM (eV)
  ---------------------------------------------------
  free  energy   TOTEN  =       -65.15529275 eV
  energy  without entropy=      -65.14606789  energy(sigma->0) =      -65.15068032
  Edisp (eV):   -0.62142
  in kB      -5.55389    -5.55389    -5.16255     0.00000     0.00000     0.00000
  external pressure =       -5.42 kB  Pullay stress =        0.00 kB
 VOLUME and BASIS-vectors are now :
 -----------------------------------------------------------------------------
  energy-cutoff  :      600.00
  volume of cell :      109.49
      direct lattice vectors                 reciprocal lattice vectors
     4.241251565  0.000000000  0.000000000     0.235779459  0.000000000  0.000000000
     0.000000000  4.241251565  0.000000000     0.000000000  0.235779459  0.000000000
     0.000000000  0.000000000  6.086609510     0.000000000  0.000000000  0.164295081
  length of vectors
     4.241251565  4.241251565  6.086609510     0.235779459  0.235779459  0.164295081

VASP's OUTCAR for Li4Ga3Cu, relaxed in r2SCAN+rVV10
  FREE ENERGIE OF THE ION-ELECTRON SYSTEM (eV)
  ---------------------------------------------------
  free  energy   TOTEN  =       -62.42595788 eV
  energy  without entropy=      -62.41668489  energy(sigma->0) =      -62.42132138
  in kB      -5.78513    -5.78513    -5.70700     0.00000     0.00000     0.00000
  external pressure =       -5.76 kB  Pullay stress =        0.00 kB
 VOLUME and BASIS-vectors are now :
 -----------------------------------------------------------------------------
  energy-cutoff  :      600.00
  volume of cell :      109.88
      direct lattice vectors                 reciprocal lattice vectors
     4.245455134  0.000000000  0.000000000     0.235546006  0.000000000  0.000000000
     0.000000000  4.245455134  0.000000000     0.000000000  0.235546006  0.000000000
     0.000000000  0.000000000  6.096196147     0.000000000  0.000000000  0.164036717
  length of vectors
     4.245455134  4.245455134  6.096196147     0.235546006  0.235546006  0.164036717

VASP's OUTCAR for Na3LiIn2, relaxed in r2SCAN+D3(BJ)
  FREE ENERGIE OF THE ION-ELECTRON SYSTEM (eV)
  ---------------------------------------------------
  free  energy   TOTEN  =      -248.15407858 eV
  energy  without entropy=     -248.11063390  energy(sigma->0) =     -248.13235624
 Edisp (eV)   -2.58896
  in kB      -0.70135    -0.70135    -0.70135    -0.00000     0.00000     0.00000
  external pressure =       -0.70 kB  Pullay stress =        0.00 kB
 VOLUME and BASIS-vectors are now :
 -----------------------------------------------------------------------------
  energy-cutoff  :      600.00
  volume of cell :      634.67
      direct lattice vectors                 reciprocal lattice vectors
    -0.000000000  6.820875313  6.820875313    -0.073304375  0.073304375  0.073304375
     6.820875313 -0.000000000  6.820875313     0.073304375 -0.073304375  0.073304375
     6.820875313  6.820875313 -0.000000000     0.073304375  0.073304375 -0.073304375
  length of vectors
     9.646174375  9.646174375  9.646174375     0.126966901  0.126966901  0.126966901

VASP's OUTCAR for Na3LiIn2, relaxed in r2SCAN+D4
  FREE ENERGIE OF THE ION-ELECTRON SYSTEM (eV)
  ---------------------------------------------------
  free  energy   TOTEN  =      -246.26894083 eV
  energy  without entropy=     -246.22495183  energy(sigma->0) =     -246.24694633
  Edisp (eV):   -0.65878
  in kB      -0.91988    -0.91988    -0.91988    -0.00000     0.00000    -0.00000
  external pressure =       -0.92 kB  Pullay stress =        0.00 kB
 VOLUME and BASIS-vectors are now :
 -----------------------------------------------------------------------------
  energy-cutoff  :      600.00
  volume of cell :      652.43
      direct lattice vectors                 reciprocal lattice vectors
     0.000000000  6.883891662  6.883891662    -0.072633334  0.072633334  0.072633334
     6.883891662 -0.000000000  6.883891662     0.072633334 -0.072633334  0.072633334
     6.883891662  6.883891662 -0.000000000     0.072633334  0.072633334 -0.072633334
  length of vectors
     9.735292950  9.735292950  9.735292950     0.125804624  0.125804624  0.125804624

VASP's OUTCAR for Na3LiIn2, relaxed in r2SCAN+rVV10
  FREE ENERGIE OF THE ION-ELECTRON SYSTEM (eV)
  ---------------------------------------------------
  free  energy   TOTEN  =      -238.81155721 eV
  energy  without entropy=     -238.76757857  energy(sigma->0) =     -238.78956789
  in kB      -1.04206    -1.04206    -1.04206     0.00000    -0.00000    -0.00000
  external pressure =       -1.04 kB  Pullay stress =        0.00 kB
 VOLUME and BASIS-vectors are now :
 -----------------------------------------------------------------------------
  energy-cutoff  :      600.00
  volume of cell :      647.54
      direct lattice vectors                 reciprocal lattice vectors
    -0.000000000  6.866653215  6.866653215    -0.072815677  0.072815677  0.072815677
     6.866653215  0.000000000  6.866653215     0.072815677 -0.072815677  0.072815677
     6.866653215  6.866653215  0.000000000     0.072815677  0.072815677 -0.072815677
  length of vectors
     9.710914105  9.710914105  9.710914105     0.126120451  0.126120451  0.126120451

VASP's OUTCAR for C, relaxed in r2SCAN+D3(BJ)
  FREE ENERGIE OF THE ION-ELECTRON SYSTEM (eV)
  ---------------------------------------------------
  free  energy   TOTEN  =       -40.16300987 eV
  energy  without entropy=      -40.16201771  energy(sigma->0) =      -40.16251379
 Edisp (eV)   -0.30518
  in kB      -1.26681    -1.26681    -2.87347    -0.00000    -0.00000     0.00000
  external pressure =       -1.80 kB  Pullay stress =        0.00 kB
 VOLUME and BASIS-vectors are now :
 -----------------------------------------------------------------------------
  energy-cutoff  :      600.00
  volume of cell :       35.02
      direct lattice vectors                 reciprocal lattice vectors
     2.454850630  0.000000000  0.000000000     0.407356760  0.235187535 -0.000000000
    -1.227425315  2.125963008  0.000000000    -0.000000000  0.470375070  0.000000000
     0.000000000  0.000000000  6.710215107     0.000000000 -0.000000000  0.149026519
  length of vectors
     2.454850630  2.454850630  6.710215107     0.470375070  0.470375070  0.149026519

VASP's OUTCAR for C, relaxed in r2SCAN+D4
  FREE ENERGIE OF THE ION-ELECTRON SYSTEM (eV)
  ---------------------------------------------------
  free  energy   TOTEN  =       -40.16352614 eV
  energy  without entropy=      -40.16253349  energy(sigma->0) =      -40.16302981
  Edisp (eV):   -0.30584
  in kB      -1.70965    -1.70965    -2.07602     0.00000     0.00000     0.00000
  external pressure =       -1.83 kB  Pullay stress =        0.00 kB
 VOLUME and BASIS-vectors are now :
 -----------------------------------------------------------------------------
  energy-cutoff  :      600.00
  volume of cell :       34.98
      direct lattice vectors                 reciprocal lattice vectors
     2.452647018  0.000000000  0.000000000     0.407722755  0.235398843 -0.000000000
    -1.226323509  2.124054624  0.000000000    -0.000000000  0.470797685  0.000000000
     0.000000000  0.000000000  6.714748828     0.000000000 -0.000000000  0.148925898
  length of vectors
     2.452647018  2.452647018  6.714748828     0.470797685  0.470797685  0.148925898

VASP's OUTCAR for C, relaxed in r2SCAN+rVV10
  FREE ENERGIE OF THE ION-ELECTRON SYSTEM (eV)
  ---------------------------------------------------
  free  energy   TOTEN  =       -39.49923203 eV
  energy  without entropy=      -39.49824230  energy(sigma->0) =      -39.49873716
  in kB      -2.96629    -2.96629    -6.26580     0.00000    -0.00000     0.00000
  external pressure =       -4.07 kB  Pullay stress =        0.00 kB
 VOLUME and BASIS-vectors are now :
 -----------------------------------------------------------------------------
  energy-cutoff  :      600.00
  volume of cell :       34.96
      direct lattice vectors                 reciprocal lattice vectors
     2.455039727  0.000000000  0.000000000     0.407325384  0.235169420 -0.000000000
    -1.227519863  2.126126771  0.000000000     0.000000000  0.470338840  0.000000000
     0.000000000  0.000000000  6.697721334     0.000000000 -0.000000000  0.149304510
  length of vectors
     2.455039727  2.455039727  6.697721334     0.470338840  0.470338840  0.149304510

VASP's OUTCAR for Li5In4, relaxed in r2SCAN+D3(BJ)
  FREE ENERGIE OF THE ION-ELECTRON SYSTEM (eV)
  ---------------------------------------------------
  free  energy   TOTEN  =      -115.71816707 eV
  energy  without entropy=     -115.71119561  energy(sigma->0) =     -115.71468134
 Edisp (eV)   -1.23775
  in kB      -1.36174    -1.36174    -1.72794    -0.00000     0.00000     0.00000
  external pressure =       -1.48 kB  Pullay stress =        0.00 kB
 VOLUME and BASIS-vectors are now :
 -----------------------------------------------------------------------------
  energy-cutoff  :      600.00
  volume of cell :      168.22
      direct lattice vectors                 reciprocal lattice vectors
     4.706819042  0.000000000  0.000000000     0.212457711  0.122662517  0.000000000
    -2.353409521  4.076224861  0.000000000     0.000000000  0.245325033  0.000000000
     0.000000000  0.000000000  8.767958992     0.000000000  0.000000000  0.114051628
  length of vectors
     4.706819042  4.706819042  8.767958992     0.245325033  0.245325033  0.114051628

VASP's OUTCAR for Li5In4, relaxed in r2SCAN+D4
  FREE ENERGIE OF THE ION-ELECTRON SYSTEM (eV)
  ---------------------------------------------------
  free  energy   TOTEN  =      -114.96147865 eV
  energy  without entropy=     -114.95454649  energy(sigma->0) =     -114.95801257
  Edisp (eV):   -0.46339
  in kB      -1.16971    -1.16971    -1.34492     0.00000     0.00000     0.00000
  external pressure =       -1.23 kB  Pullay stress =        0.00 kB
 VOLUME and BASIS-vectors are now :
 -----------------------------------------------------------------------------
  energy-cutoff  :      600.00
  volume of cell :      171.47
      direct lattice vectors                 reciprocal lattice vectors
     4.735570975  0.000000000  0.000000000     0.211167778  0.121917773 -0.000000000
    -2.367785487  4.101124766  0.000000000     0.000000000  0.243835547  0.000000000
     0.000000000  0.000000000  8.828810348     0.000000000 -0.000000000  0.113265543
  length of vectors
     4.735570975  4.735570975  8.828810348     0.243835547  0.243835547  0.113265543

VASP's OUTCAR for Li5In4, relaxed in r2SCAN+rVV10
  FREE ENERGIE OF THE ION-ELECTRON SYSTEM (eV)
  ---------------------------------------------------
  free  energy   TOTEN  =      -112.59645804 eV
  energy  without entropy=     -112.58967140  energy(sigma->0) =     -112.59306472
  in kB      -0.86854    -0.86854    -1.44828     0.00000     0.00000     0.00000
  external pressure =       -1.06 kB  Pullay stress =        0.00 kB
 VOLUME and BASIS-vectors are now :
 -----------------------------------------------------------------------------
  energy-cutoff  :      600.00
  volume of cell :      171.06
      direct lattice vectors                 reciprocal lattice vectors
     4.730617827 -0.000000000  0.000000000     0.211388879  0.122045426 -0.000000000
    -2.365308914  4.096835214  0.000000000     0.000000000  0.244090853 -0.000000000
     0.000000000  0.000000000  8.826213598    -0.000000000 -0.000000000  0.113298867
  length of vectors
     4.730617827  4.730617827  8.826213598     0.244090853  0.244090853  0.113298867

VASP's OUTCAR for Ga4Cu9, relaxed in r2SCAN+D3(BJ)
  FREE ENERGIE OF THE ION-ELECTRON SYSTEM (eV)
  ---------------------------------------------------
  free  energy   TOTEN  =      -593.26617778 eV
  energy  without entropy=     -593.24225203  energy(sigma->0) =     -593.25421490
 Edisp (eV)  -13.13144
  in kB     -13.98471   -13.98471   -13.98471    -0.00000    -0.00000     0.00000
  external pressure =      -13.98 kB  Pullay stress =        0.00 kB
 VOLUME and BASIS-vectors are now :
 -----------------------------------------------------------------------------
  energy-cutoff  :      600.00
  volume of cell :      632.32
      direct lattice vectors                 reciprocal lattice vectors
     8.583134652 -0.000000000  0.000000000     0.116507551  0.000000000  0.000000000
     0.000000000  8.583134652  0.000000000     0.000000000  0.116507551 -0.000000000
     0.000000000  0.000000000  8.583134652    -0.000000000  0.000000000  0.116507551
  length of vectors
     8.583134652  8.583134652  8.583134652     0.116507551  0.116507551  0.116507551

VASP's OUTCAR for Ga4Cu9, relaxed in r2SCAN+D4
  FREE ENERGIE OF THE ION-ELECTRON SYSTEM (eV)
  ---------------------------------------------------
  free  energy   TOTEN  =      -590.62092526 eV
  energy  without entropy=     -590.59707621  energy(sigma->0) =     -590.60900074
  Edisp (eV):  -10.40751
  in kB     -12.22613   -12.22613   -12.22613     0.00000     0.00000    -0.00000
  external pressure =      -12.23 kB  Pullay stress =        0.00 kB
 VOLUME and BASIS-vectors are now :
 -----------------------------------------------------------------------------
  energy-cutoff  :      600.00
  volume of cell :      636.85
      direct lattice vectors                 reciprocal lattice vectors
     8.603597849  0.000000000  0.000000000     0.116230444  0.000000000  0.000000000
     0.000000000  8.603597849  0.000000000     0.000000000  0.116230444  0.000000000
     0.000000000  0.000000000  8.603597849     0.000000000  0.000000000  0.116230444
  length of vectors
     8.603597849  8.603597849  8.603597849     0.116230444  0.116230444  0.116230444

VASP's OUTCAR for Ga4Cu9, relaxed in r2SCAN+rVV10
  FREE ENERGIE OF THE ION-ELECTRON SYSTEM (eV)
  ---------------------------------------------------
  free  energy   TOTEN  =      -562.09538698 eV
  energy  without entropy=     -562.07138682  energy(sigma->0) =     -562.08338690
  in kB     -13.90519   -13.90519   -13.90519     0.00000     0.00000    -0.00000
  external pressure =      -13.91 kB  Pullay stress =        0.00 kB
 VOLUME and BASIS-vectors are now :
 -----------------------------------------------------------------------------
  energy-cutoff  :      600.00
  volume of cell :      639.25
      direct lattice vectors                 reciprocal lattice vectors
     8.614377643  0.000000000  0.000000000     0.116084997  0.000000000  0.000000000
     0.000000000  8.614377643  0.000000000     0.000000000  0.116084997  0.000000000
     0.000000000  0.000000000  8.614377643     0.000000000  0.000000000  0.116084997
  length of vectors
     8.614377643  8.614377643  8.614377643     0.116084997  0.116084997  0.116084997

VASP's OUTCAR for Li13Ga21Cu6, relaxed in r2SCAN+D3(BJ)
  FREE ENERGIE OF THE ION-ELECTRON SYSTEM (eV)
  ---------------------------------------------------
  free  energy   TOTEN  =      -756.85860526 eV
  energy  without entropy=     -756.73420929  energy(sigma->0) =     -756.79640727
 Edisp (eV)  -12.66340
  in kB      -8.26211    -8.26211    -8.26211    -0.00000    -0.00000     0.00000
  external pressure =       -8.26 kB  Pullay stress =        0.00 kB
 VOLUME and BASIS-vectors are now :
 -----------------------------------------------------------------------------
  energy-cutoff  :      600.00
  volume of cell :     1195.24
      direct lattice vectors                 reciprocal lattice vectors
    -6.685463222  6.685463222  6.685463222     0.000000000  0.074789133  0.074789133
     6.685463222 -6.685463222  6.685463222     0.074789133 -0.000000000  0.074789133
     6.685463222  6.685463222 -6.685463222     0.074789133  0.074789133  0.000000000
  length of vectors
    11.579561973 11.579561973 11.579561973     0.105767807  0.105767807  0.105767807

VASP's OUTCAR for Li13Ga21Cu6, relaxed in r2SCAN+D4
  FREE ENERGIE OF THE ION-ELECTRON SYSTEM (eV)
  ---------------------------------------------------
  free  energy   TOTEN  =      -752.75442175 eV
  energy  without entropy=     -752.63018500  energy(sigma->0) =     -752.69230337
  Edisp (eV):   -8.46657
  in kB      -6.08534    -6.08534    -6.08534    -0.00000    -0.00000     0.00000
  external pressure =       -6.09 kB  Pullay stress =        0.00 kB
 VOLUME and BASIS-vectors are now :
 -----------------------------------------------------------------------------
  energy-cutoff  :      600.00
  volume of cell :     1205.33
      direct lattice vectors                 reciprocal lattice vectors
    -6.704223135  6.704223135  6.704223135    -0.000000000  0.074579857  0.074579857
     6.704223135 -6.704223135  6.704223135     0.074579857 -0.000000000  0.074579857
     6.704223135  6.704223135 -6.704223135     0.074579857  0.074579857 -0.000000000
  length of vectors
    11.612055096 11.612055096 11.612055096     0.105471845  0.105471845  0.105471845

VASP's OUTCAR for Li13Ga21Cu6, relaxed in r2SCAN+rVV10
  FREE ENERGIE OF THE ION-ELECTRON SYSTEM (eV)
  ---------------------------------------------------
  free  energy   TOTEN  =      -718.17703525 eV
  energy  without entropy=     -718.05228791  energy(sigma->0) =     -718.11466158
  in kB      -8.62770    -8.62770    -8.62770    -0.00000    -0.00000    -0.00000
  external pressure =       -8.63 kB  Pullay stress =        0.00 kB
 VOLUME and BASIS-vectors are now :
 -----------------------------------------------------------------------------
  energy-cutoff  :      600.00
  volume of cell :     1210.25
      direct lattice vectors                 reciprocal lattice vectors
    -6.713343000  6.713343000  6.713343000    -0.000000000  0.074478542  0.074478542
     6.713343000 -6.713343000  6.713343000     0.074478542 -0.000000000  0.074478542
     6.713343000  6.713343000 -6.713343000     0.074478542  0.074478542 -0.000000000
  length of vectors
    11.627851165 11.627851165 11.627851165     0.105328565  0.105328565  0.105328565

VASP's OUTCAR for Na2In, relaxed in r2SCAN+D3(BJ)
  FREE ENERGIE OF THE ION-ELECTRON SYSTEM (eV)
  ---------------------------------------------------
  free  energy   TOTEN  =      -244.54325182 eV
  energy  without entropy=     -244.53728043  energy(sigma->0) =     -244.54026613
 Edisp (eV)   -2.60726
  in kB       0.08390     0.05346    -1.21051     0.00000     0.00000     0.00000
  external pressure =       -0.36 kB  Pullay stress =        0.00 kB
 VOLUME and BASIS-vectors are now :
 -----------------------------------------------------------------------------
  energy-cutoff  :      600.00
  volume of cell :      674.40
      direct lattice vectors                 reciprocal lattice vectors
     4.306757706 -6.775493160 -0.000000000     0.116096617 -0.073795366  0.000000000
     4.306757706  6.775493160 -0.000000000     0.116096617  0.073795366 -0.000000000
     0.000000000  0.000000000 11.555739743     0.000000000  0.000000000  0.086537082
  length of vectors
     8.028416375  8.028416375 11.555739743     0.137565187  0.137565187  0.086537082

VASP's OUTCAR for Na2In, relaxed in r2SCAN+D4
  FREE ENERGIE OF THE ION-ELECTRON SYSTEM (eV)
  ---------------------------------------------------
  free  energy   TOTEN  =      -242.61181431 eV
  energy  without entropy=     -242.60537994  energy(sigma->0) =     -242.60859712
  Edisp (eV):   -0.63046
  in kB       0.13465    -0.05168    -1.40596     0.00000     0.00000     0.00000
  external pressure =       -0.44 kB  Pullay stress =        0.00 kB
 VOLUME and BASIS-vectors are now :
 -----------------------------------------------------------------------------
  energy-cutoff  :      600.00
  volume of cell :      692.66
      direct lattice vectors                 reciprocal lattice vectors
     4.357353950 -6.815344639  0.000000000     0.114748539 -0.073363861  0.000000000
     4.357353950  6.815344639  0.000000000     0.114748539  0.073363861 -0.000000000
     0.000000000  0.000000000 11.662245221    -0.000000000  0.000000000  0.085746782
  length of vectors
     8.089218504  8.089218504 11.662245221     0.136196488  0.136196488  0.085746782

VASP's OUTCAR for Na2In, relaxed in r2SCAN+rVV10
  FREE ENERGIE OF THE ION-ELECTRON SYSTEM (eV)
  ---------------------------------------------------
  free  energy   TOTEN  =      -234.43201404 eV
  energy  without entropy=     -234.42558459  energy(sigma->0) =     -234.42879931
  in kB       0.87668    -0.02105    -1.62422     0.00000     0.00000     0.00000
  external pressure =       -0.26 kB  Pullay stress =        0.00 kB
 VOLUME and BASIS-vectors are now :
 -----------------------------------------------------------------------------
  energy-cutoff  :      600.00
  volume of cell :      686.78
      direct lattice vectors                 reciprocal lattice vectors
     4.338178968 -6.801314903  0.000000000     0.115255734 -0.073515196  0.000000000
     4.338178968  6.801314903  0.000000000     0.115255734  0.073515196 -0.000000000
     0.000000000  0.000000000 11.638265402    -0.000000000  0.000000000  0.085923457
  length of vectors
     8.067073892  8.067073892 11.638265402     0.136705407  0.136705407  0.085923457

VASP's OUTCAR for Na, relaxed in r2SCAN+D3(BJ)
  FREE ENERGIE OF THE ION-ELECTRON SYSTEM (eV)
  ---------------------------------------------------
  free  energy   TOTEN  =        -3.62969684 eV
  energy  without entropy=       -3.62802636  energy(sigma->0) =       -3.62886160
 Edisp (eV)   -0.07384
  in kB      -0.32030    -0.32030    -0.32030     0.00000     0.00000    -0.00000
  external pressure =       -0.32 kB  Pullay stress =        0.00 kB
 VOLUME and BASIS-vectors are now :
 -----------------------------------------------------------------------------
  energy-cutoff  :      600.00
  volume of cell :       36.06
      direct lattice vectors                 reciprocal lattice vectors
    -2.081310478  2.081310478  2.081310478    -0.000000000  0.240233259  0.240233259
     2.081310478 -2.081310478  2.081310478     0.240233259 -0.000000000  0.240233259
     2.081310478  2.081310478 -2.081310478     0.240233259  0.240233259 -0.000000000
  length of vectors
     3.604935494  3.604935494  3.604935494     0.339741134  0.339741134  0.339741134

VASP's OUTCAR for Na, relaxed in r2SCAN+D4
  FREE ENERGIE OF THE ION-ELECTRON SYSTEM (eV)
  ---------------------------------------------------
  free  energy   TOTEN  =        -3.56186007 eV
  energy  without entropy=       -3.56017052  energy(sigma->0) =       -3.56101530
  Edisp (eV):   -0.00449
  in kB      -0.19161    -0.19161    -0.19161    -0.00000    -0.00000     0.00000
  external pressure =       -0.19 kB  Pullay stress =        0.00 kB
 VOLUME and BASIS-vectors are now :
 -----------------------------------------------------------------------------
  energy-cutoff  :      600.00
  volume of cell :       37.43
      direct lattice vectors                 reciprocal lattice vectors
    -2.107182679  2.107182679  2.107182679     0.000000000  0.237283651  0.237283651
     2.107182679 -2.107182679  2.107182679     0.237283651 -0.000000000  0.237283651
     2.107182679  2.107182679 -2.107182679     0.237283651  0.237283651  0.000000000
  length of vectors
     3.649747461  3.649747461  3.649747461     0.335569758  0.335569758  0.335569758

VASP's OUTCAR for Na, relaxed in r2SCAN+rVV10
  FREE ENERGIE OF THE ION-ELECTRON SYSTEM (eV)
  ---------------------------------------------------
  free  energy   TOTEN  =        -3.28221413 eV
  energy  without entropy=       -3.28052872  energy(sigma->0) =       -3.28137142
  in kB      -0.13940    -0.13940    -0.13940     0.00000    -0.00000     0.00000
  external pressure =       -0.14 kB  Pullay stress =        0.00 kB
 VOLUME and BASIS-vectors are now :
 -----------------------------------------------------------------------------
  energy-cutoff  :      600.00
  volume of cell :       37.13
      direct lattice vectors                 reciprocal lattice vectors
    -2.101656936  2.101656936  2.101656936     0.000000000  0.237907525  0.237907525
     2.101656936 -2.101656936  2.101656936     0.237907525  0.000000000  0.237907525
     2.101656936  2.101656936 -2.101656936     0.237907525  0.237907525  0.000000000
  length of vectors
     3.640176593  3.640176593  3.640176593     0.336452048  0.336452048  0.336452048

VASP's OUTCAR for LiC, relaxed in r2SCAN+D3(BJ)
  FREE ENERGIE OF THE ION-ELECTRON SYSTEM (eV)
  ---------------------------------------------------
  free  energy   TOTEN  =       -28.85101804 eV
  energy  without entropy=      -28.85101804  energy(sigma->0) =      -28.85101804
 Edisp (eV)   -0.32453
  in kB      -3.14978    -2.94888    -3.09493     0.00000     0.00000     0.00000
  external pressure =       -3.06 kB  Pullay stress =        0.00 kB
 VOLUME and BASIS-vectors are now :
 -----------------------------------------------------------------------------
  energy-cutoff  :      600.00
  volume of cell :       45.58
      direct lattice vectors                 reciprocal lattice vectors
     3.574220818 -0.000000000  0.000000000     0.279781259  0.208301533 -0.000000000
    -1.787110409  2.400366393  2.656406604     0.000000000  0.208301533  0.188224197
     1.787110409 -2.400366393  2.656406604    -0.000000000 -0.208301533  0.188224197
  length of vectors
     3.574220818  4.001502028  4.001502028     0.348808087  0.280745217  0.280745217

VASP's OUTCAR for LiC, relaxed in r2SCAN+D4
  FREE ENERGIE OF THE ION-ELECTRON SYSTEM (eV)
  ---------------------------------------------------
  free  energy   TOTEN  =       -28.65714013 eV
  energy  without entropy=      -28.65714013  energy(sigma->0) =      -28.65714013
  Edisp (eV):   -0.12720
  in kB      -3.15135    -3.02321    -3.19089     0.00000     0.00000    -0.00000
  external pressure =       -3.12 kB  Pullay stress =        0.00 kB
 VOLUME and BASIS-vectors are now :
 -----------------------------------------------------------------------------
  energy-cutoff  :      600.00
  volume of cell :       46.27
      direct lattice vectors                 reciprocal lattice vectors
     3.597351167 -0.000000000  0.000000000     0.277982314  0.207693621 -0.000000000
    -1.798675583  2.407392179  2.671396743     0.000000000  0.207693621  0.187168005
     1.798675583 -2.407392179  2.671396743    -0.000000000 -0.207693621  0.187168005
  length of vectors
     3.597351167  4.020837166  4.020837166     0.347002604  0.279586306  0.279586306

VASP's OUTCAR for LiC, relaxed in r2SCAN+rVV10
  FREE ENERGIE OF THE ION-ELECTRON SYSTEM (eV)
  ---------------------------------------------------
  free  energy   TOTEN  =       -28.13298356 eV
  energy  without entropy=      -28.13298356  energy(sigma->0) =      -28.13298356
  in kB      -3.16589    -3.93263    -3.17250     0.00000     0.00000    -0.00000
  external pressure =       -3.42 kB  Pullay stress =        0.00 kB
 VOLUME and BASIS-vectors are now :
 -----------------------------------------------------------------------------
  energy-cutoff  :      600.00
  volume of cell :       46.19
      direct lattice vectors                 reciprocal lattice vectors
     3.591910539 -0.000000000  0.000000000     0.278403370  0.207565447 -0.000000000
    -1.795955269  2.408878772  2.669409963    -0.000000000  0.207565447  0.187307310
     1.795955269 -2.408878772  2.669409963    -0.000000000 -0.207565447  0.187307310
  length of vectors
     3.591910539  4.019191687  4.019191687     0.347263375  0.279584412  0.279584412
